# Phonons of Fe in DFT: LuTiFeIrPt

Calculated with VASP (r²SCAN+rVV10) and phonopy.

## The displacements

| Run | Atom | Displacement (Å) | Energy above the undisplaced cell (meV) | Restoring force over displacement (eV/Å²) | Electronic steps |
| --- | --- | --- | --- | --- | --- |
| 1 | Fe 1 | 0.0038 −0.0192 0.0038 | 2.20 | 10.798 | 35 |
| 2 | Fe 1 | −0.0038 0.0192 −0.0038 | 2.21 | 10.849 | 33 |

## The run that the report quotes

```
DAV:  27    -0.411621267189E+03   -0.19817E-04   -0.14793E-06 26464   0.309E-02    0.151E-02
DAV:  28    -0.411621297538E+03   -0.30348E-04   -0.77316E-07 25800   0.214E-02    0.892E-03
DAV:  29    -0.411621252845E+03    0.44692E-04   -0.65025E-07 25656   0.184E-02    0.473E-03
DAV:  30    -0.411621265278E+03   -0.12433E-04   -0.49975E-07 25632   0.152E-02    0.298E-03
DAV:  31    -0.411621270736E+03   -0.54574E-05   -0.35197E-07 25632   0.107E-02    0.259E-03
DAV:  32    -0.411621268229E+03    0.25064E-05   -0.29901E-07 25632   0.103E-02    0.113E-03
DAV:  33    -0.411621268195E+03    0.34153E-07   -0.26098E-07 25632   0.848E-03
   1 F= -.41162127E+03 E0= -.41157394E+03  d E =-.946470E-01  mag=    70.6175
```

```
  FREE ENERGIE OF THE ION-ELECTRON SYSTEM (eV)
  ---------------------------------------------------
  free  energy   TOTEN  =      -411.62126820 eV

  energy  without entropy=     -411.52662118  energy(sigma->0) =     -411.57394469
 POSITION                                       TOTAL-FORCE (eV/Angst)
 -----------------------------------------------------------------------------------
      1.42007     -7.10033      1.42007         0.042255     -0.208584      0.042255
     -0.00000     -5.69566      2.84783        -0.020404      0.022847      0.018819
     -1.42391     -4.27175      4.27174         0.003681     -0.000745     -0.000502
     -2.84783     -2.84783      5.69566         0.008786      0.014626      0.008786
     -4.27174     -1.42392      7.11957        -0.004951      0.001313     -0.001815
     -5.69566     -0.00000      2.84783        -0.027180      0.023081     -0.027180
     -5.69566     -5.69566      5.69566        -0.000366      0.003317     -0.003123
     -0.00000     -5.69566      5.69566         0.000049      0.003695      0.000864
     -1.42392     -4.27174      7.11957        -0.002248      0.014797     -0.002248
     -1.42392     -1.42392      1.42392         0.018156      0.022758     -0.017188
     -4.27175     -1.42391      4.27174         0.004145     -0.003004      0.004145
     -5.69566     -0.00000      5.69566        -0.002118     -0.002654     -0.001652
     -5.69566     -5.69566      8.54349         0.018819      0.022847     -0.020404
     -5.69566     -2.84783      2.84783        -0.000515      0.017721     -0.000515
     -0.00000     -2.84783      2.84783        -0.000405      0.003291      0.001303
     -2.84783     -5.69566      2.84783        -0.003123      0.003317     -0.000366
     -4.27174     -4.27174      4.27175         0.009886      0.016063      0.009886
     -5.69566     -2.84783      5.69566         0.001861     -0.002373     -0.001705
     -2.84783     -0.00000      2.84783        -0.001652     -0.002654     -0.002118
     -2.84783     -5.69566      5.69566         0.002413     -0.004074      0.002413
     -4.27175     -4.27175      7.11958        -0.000502     -0.000745      0.003681
     -1.42392     -1.42392      4.27175        -0.001815      0.001313     -0.004951
     -1.42392     -7.11957      7.11958        -0.028045      0.026473     -0.028045
     -7.11957     -1.42392      7.11958        -0.017188      0.022758      0.018156
     -4.27174     -1.42392      1.42392         0.001303      0.003291     -0.000405
     -1.42392     -4.27174      1.42392         0.000864      0.003695      0.000049
     -2.84783     -2.84783      2.84783        -0.001705     -0.002373      0.001861
 -----------------------------------------------------------------------------------
    total drift:                                0.000157     -0.000610      0.000157
```

## Frequencies at the wave vectors that the supercell holds, in THz

(0.333, 0.000, −0.333): 3.96 5.91 7.96

(−0.111, 0.222, 0.222): 4.88 5.57 7.74

(0.333, 0.333, 0.333): 5.41 8.05 8.05

(−0.111, −0.444, −0.111): 5.62 6.77 8.93

(0.444, −0.222, 0.444): 6.59 8.44 9.05
